# A search for hops corrected by DFT for S15: CsRbZn3AuH9

Its self-consistent runs
| Program | Functional | Cutoff (eV) | Cell | Å³/atom | k-points | Energy (eV) | Pressure (GPa) | Largest force (eV/Å) |
| --- | --- | --- | --- | --- | --- | --- | --- | --- |
| VASP | r2scan+rvv10 (charge -1) | 600 | Cs8Rb7Au8Zn24H72 | 16.396 | 3 | −1178.59893 | 0.228 | 0.4922 |
| VASP | r2scan+rvv10 (charge -1) | 600 | Cs8Rb7Au8Zn24H72 | 16.396 | 3 | −1178.76693 | 0.276 | 0.2188 |
| VASP | r2scan+rvv10 (charge -1) | 600 | Cs8Rb7Au8Zn24H72 | 16.396 | 3 | −1178.80266 | 0.150 | 0.1262 |
| VASP | r2scan+rvv10 (charge -1) | 600 | Cs8Rb7Au8Zn24H72 | 16.396 | 3 | −1178.50844 | 0.182 | 0.4932 |
| VASP | r2scan+rvv10 (charge -1) | 600 | Cs8Rb7Au8Zn24H72 | 16.396 | 3 | −1178.71338 | 0.175 | 0.2896 |
| VASP | r2scan+rvv10 (charge -1) | 600 | Cs8Rb7Au8Zn24H72 | 16.396 | 3 | −1178.77261 | 0.150 | 0.0863 |
| VASP | r2scan+rvv10 (charge -1) | 600 | Cs8Rb7Au8Zn24H72 | 16.396 | 3 | −1178.60742 | −0.065 | 0.4541 |
| VASP | r2scan+rvv10 (charge -1) | 600 | Cs8Rb7Au8Zn24H72 | 16.396 | 3 | −1178.76026 | 0.065 | 0.1906 |
| VASP | r2scan+rvv10 (charge -1) | 600 | Cs8Rb7Au8Zn24H72 | 16.396 | 3 | −1178.79096 | 0.190 | 0.0817 |
| VASP | r2scan+rvv10 (charge -1) | 600 | Cs8Rb7Au8Zn24H72 | 16.396 | 3 | −1178.33547 | 0.229 | 0.4595 |
| VASP | r2scan+rvv10 (charge -1) | 600 | Cs8Rb7Au8Zn24H72 | 16.396 | 3 | −1178.57057 | −0.036 | 0.2304 |
| VASP | r2scan+rvv10 (charge -1) | 600 | Cs8Rb7Au8Zn24H72 | 16.396 | 3 | −1178.61918 | 0.088 | 0.3307 |
| VASP | r2scan+rvv10 (charge -1) | 600 | Cs8Rb7Au8Zn24H72 | 16.396 | 3 | −1178.40725 | 0.234 | 0.5202 |
| VASP | r2scan+rvv10 (charge -1) | 600 | Cs8Rb7Au8Zn24H72 | 16.396 | 3 | −1178.61569 | 0.187 | 0.3731 |
| VASP | r2scan+rvv10 (charge -1) | 600 | Cs8Rb7Au8Zn24H72 | 16.396 | 3 | −1178.66648 | 0.207 | 0.3094 |
| VASP | r2scan+rvv10 (charge -1) | 600 | Cs8Rb7Au8Zn24H72 | 16.396 | 3 | −1178.75020 | 0.245 | 0.2694 |
| VASP | r2scan+rvv10 (charge -1) | 600 | Cs8Rb7Au8Zn24H72 | 16.396 | 3 | −1178.80993 | 0.234 | 0.3162 |
| VASP | r2scan+rvv10 (charge -1) | 600 | Cs8Rb7Au8Zn24H72 | 16.396 | 3 | −1178.84897 | 0.243 | 0.2128 |
